# Inelastic neutron scattering: Na3Hg2HN6O19, polymorph S46

The nominal charges in Na3Hg2HN6O19 are Na +1, Hg +2, H +1, N +5 and O -2.

Inelastic neutron scattering of polymorph S46: peaks of a powder's coherent one-phonon spectrum at 20 K, from the learned potential's phonons, averaged over Q from 2 to 10 1/Å
A peak is a bin, 1.29 meV wide, that stands over three combined standard errors above the dip between it and any higher one. The search starts after the first bin that lies wholly above 0.1 THz, and at most the ten highest are listed. The spectrum is highest at 1.9 meV, with S = 0.4617 ±0.0095, but that bin doesn't pass this test, so the table omits it.
| Energy (meV) | THz | S (fm² per meV and atom) | Standard error of S over ten batches of directions |
| --- | --- | --- | --- |
| 31.6 | 7.65 | 0.0389 | ±0.0004 |
| 38.1 | 9.21 | 0.0164 | ±0.0002 |
| 60.0 | 14.51 | 0.0138 | ±0.0001 |
| 89.7 | 21.69 | 0.0451 | ±0.0003 |
| 93.6 | 22.62 | 0.0242 | ±0.0002 |
| 96.1 | 23.25 | 0.0184 | ±0.0002 |
| 102.6 | 24.81 | 0.0693 | ±0.0009 |
| 112.9 | 27.30 | 0.0154 | ±0.0003 |
| 133.6 | 32.30 | 0.0166 | ±0.0001 |
| 165.8 | 40.10 | 0.0147 | ±0.0003 |

Limits and warnings
The bars cover the sampling alone. Incoherent scattering, absorption, scattering by several phonons and the modes' widths are left out, as is which Q and E an instrument can reach.
With the force constants interpolated between the supercell's own wave vectors, S46 has imaginary modes down to 0.23i THz, which are left out of any sum that meets them. At q = (1/2, 1/2, 1/2) in the conventional cell's reciprocal axes, interpolation gives 0.23i THz, and a supercell that holds that wave vector gives 0.12i THz. So the potential has a weak instability there, and values that hang on the lowest modes are unsure.
In S46 53% of the rms force at 300 K isn't harmonic, so its values at that temperature and above are rough.
For H in S46 63% of the rms force isn't harmonic at 100 K, so that element's motion is rough from there.
No separate long-range electric term is added to the phonons, so the splitting of longitudinal from transverse optical modes is missing at Γ and rough near it.
Neutrons are strongly absorbed by natural Hg, and that absorption is left out.
Ordinary hydrogen scatters mostly incoherently, so a measured spectrum would follow its own motion instead.

Wall time and hardware
The phonons, the pair distributions and the neutron spectra together, in the learned potential, for S46 (62 atoms in the cell): 124 s on one H100 and 20 CPU cores, both shared with up to five other calculations.
